# Phonons of CuTe2Cl in DFT: Na2Cu4TeCl8

Calculated with VASP (r²SCAN+rVV10) and phonopy.

## The displacements

| Run | Atom | Displacement (Å) | Energy above the undisplaced cell (meV) | Restoring force over displacement (eV/Å²) | Electronic steps |
| --- | --- | --- | --- | --- | --- |
| 1 | Cl 1 | −0.0093 0.0000 0.0177 | 0.70 | 4.136 | 13 |
| 2 | Cl 1 | 0.0127 0.0155 0.0000 | 1.00 | 5.576 | 13 |
| 3 | Cl 1 | −0.0127 0.0155 −0.0000 | 0.29 | 1.405 | 13 |
| 4 | Cu 17 | −0.0093 0.0000 0.0177 | 0.87 | 3.500 | 13 |
| 5 | Cu 17 | 0.0127 0.0155 0.0000 | 0.88 | 4.652 | 13 |
| 6 | Cu 17 | −0.0127 0.0155 −0.0000 | 0.91 | 4.825 | 13 |
| 7 | Te 33 | −0.0093 0.0000 0.0177 | 1.11 | 6.412 | 13 |
| 8 | Te 33 | 0.0127 0.0155 0.0000 | 1.51 | 7.358 | 13 |
| 9 | Te 33 | −0.0127 0.0155 −0.0000 | 1.10 | 6.162 | 13 |
| 10 | Te 49 | −0.0093 0.0000 0.0177 | 1.61 | 7.358 | 13 |
| 11 | Te 49 | 0.0127 0.0155 0.0000 | 1.60 | 7.129 | 13 |
| 12 | Te 49 | −0.0127 0.0155 −0.0000 | 1.32 | 5.788 | 13 |
| 13 | Cl 1 | 0.0093 0.0000 −0.0177 | 0.96 | 4.061 | 13 |
| 14 | Cl 1 | −0.0127 −0.0155 −0.0000 | 1.26 | 5.561 | 13 |
| 15 | Cl 1 | 0.0127 −0.0155 0.0000 | 0.31 | 1.412 | 13 |
| 16 | Cu 17 | 0.0093 0.0000 −0.0177 | 0.59 | 3.564 | 13 |
| 17 | Cu 17 | −0.0127 −0.0155 −0.0000 | 0.97 | 4.526 | 13 |
| 18 | Cu 17 | 0.0127 −0.0155 0.0000 | 1.08 | 4.867 | 15 |
| 19 | Te 33 | 0.0093 0.0000 −0.0177 | 1.51 | 6.499 | 14 |
| 20 | Te 33 | −0.0127 −0.0155 −0.0000 | 1.42 | 7.071 | 13 |
| 21 | Te 33 | 0.0127 −0.0155 0.0000 | 1.34 | 5.831 | 14 |
| 22 | Te 49 | 0.0093 0.0000 −0.0177 | 1.42 | 7.603 | 13 |
| 23 | Te 49 | −0.0127 −0.0155 −0.0000 | 1.35 | 7.427 | 13 |
| 24 | Te 49 | 0.0127 −0.0155 0.0000 | 1.10 | 6.111 | 13 |

## The run that the report quotes

```
DAV:   7    -0.109188836209E+04   -0.63853E-03   -0.21896E-02  7768   0.102E+00    0.270E-01
DAV:   8    -0.109188793417E+04    0.42792E-03   -0.56717E-03  6888   0.627E-01    0.174E-01
DAV:   9    -0.109188761174E+04    0.32243E-03   -0.19333E-03  7412   0.319E-01    0.853E-02
DAV:  10    -0.109188763767E+04   -0.25932E-04   -0.89120E-04  7616   0.103E-01    0.580E-02
DAV:  11    -0.109188762524E+04    0.12426E-04   -0.13504E-04  8200   0.741E-02    0.360E-02
DAV:  12    -0.109188761907E+04    0.61759E-05   -0.41230E-05  6264   0.625E-02    0.169E-02
DAV:  13    -0.109188761877E+04    0.29516E-06   -0.12187E-05  3928   0.244E-02
   1 F= -.10918876E+04 E0= -.10918876E+04  d E =-.197028E-20
```

```
  FREE ENERGIE OF THE ION-ELECTRON SYSTEM (eV)
  ---------------------------------------------------
  free  energy   TOTEN  =     -1091.88761877 eV

  energy  without entropy=    -1091.88761877  energy(sigma->0) =    -1091.88761877
 POSITION                                       TOTAL-FORCE (eV/Angst)
 -----------------------------------------------------------------------------------
     -0.13142      9.44756      6.68913         0.014111      0.003704      0.000888
     -0.13142      4.46450      6.68913         0.006170      0.004344      0.009272
     -8.29842      9.44756      6.68650         0.003095      0.004654      0.007455
     -0.13142     14.43062      6.68913         0.003662      0.003140      0.009380
     -0.10287      6.95603      9.41304        -0.005705      0.004725     -0.011962
     -8.26987     11.93909      9.41041        -0.005189      0.004745     -0.008841
     -8.26987      6.95603      9.41041        -0.003549      0.006035     -0.009004
     -0.10287     11.93909      9.41304        -0.001405      0.005678     -0.010517
     -5.46944      5.50161      4.04389        -0.004869     -0.004617     -0.009605
      2.69756     10.48467      4.04653        -0.005177     -0.004267     -0.008911
     -5.46944     15.46773      4.04389        -0.005296     -0.005286     -0.008765
     -5.46944     10.48467      4.04389        -0.004729     -0.004253     -0.009407
     -5.49799      7.99314      1.31998         0.004905     -0.004285      0.009286
      2.66901     12.97620      1.32262         0.004908     -0.004997      0.008416
      2.66901      7.99314      1.32262         0.005296     -0.001813      0.005504
     -5.49799     12.97620      1.31998         0.005055     -0.004317      0.009509
     -6.87076     15.67082      8.03462        -0.001377      0.004275     -0.009022
     -6.87076     10.68776      8.03462         0.003190      0.001048     -0.006515
     -6.87076      5.70470      8.03462        -0.001467      0.003354     -0.008734
      1.29624     10.68776      8.03726        -0.000664      0.004665     -0.009047
     -1.53053      8.19623      8.06492         0.027388     -0.024615     -0.009843
     -9.69753     13.17929      8.06228         0.001630      0.004459      0.009034
     -9.69753      8.19623      8.06228         0.001830      0.004487      0.008381
     -1.53053     13.17929      8.06492         0.004341      0.008006      0.010364
     -6.89710      9.24447      2.69577         0.001888     -0.004604      0.008753
      1.26990     14.22753      2.69841         0.001783     -0.004430      0.008782
      1.26990      9.24447      2.69841         0.003057     -0.005279      0.006488
      1.26990      4.26142      2.69841         0.001900     -0.004347      0.008969
     -4.07033      6.75295      2.66811        -0.001999     -0.004477     -0.008702
      4.09667     11.73600      2.67074        -0.001862     -0.004412     -0.008846
      4.09667      6.75295      2.67074        -0.002552     -0.002955     -0.010452
     -4.07033     11.73600      2.66811        -0.002006     -0.004457     -0.008567
     -5.47944      8.94030      9.21982         0.041744      0.014713     -0.002294
     -5.47944      3.95724      9.21982        -0.006008      0.003777      0.008327
     -5.47944     18.90641      9.21982        -0.006163      0.003467      0.008504
     -5.47944     13.92336      9.21982        -0.007534      0.002588      0.009741
     -2.92185      6.44877      6.87972         0.003297     -0.009510     -0.015495
     -2.92185      1.46571      6.87972         0.006637      0.003014     -0.008428
     -2.92185     16.41489      6.87972         0.006694      0.003680     -0.008692
     -2.92185     11.43183      6.87972         0.013094      0.033972     -0.080055
     -0.12142      6.00888      1.51321         0.007507     -0.003100     -0.008581
     -0.12142      1.02582      1.51321         0.006146     -0.003705     -0.007978
     -0.12142     15.97499      1.51321         0.006524     -0.003686     -0.008103
     -0.12142     10.99193      1.51321         0.007614     -0.004523     -0.009898
     -2.67901      8.50040      3.85331        -0.006353     -0.004287      0.008511
     -2.67901      3.51735      3.85331        -0.006573     -0.003597      0.008217
     -2.67901     18.46652      3.85331        -0.006387     -0.004136      0.007247
     -2.67901     13.48346      3.85331        -0.006154     -0.002273      0.004805
     -2.91289      9.91681      9.26728        -0.088132     -0.019283      0.120948
     -2.92214      4.93375      9.28501        -0.000096     -0.008073     -0.005242
    -11.08914      9.91681      9.28237        -0.000026     -0.008191     -0.005260
     -2.92214     14.89987      9.28501        -0.000188     -0.008851     -0.005402
     -5.47915      7.42528      6.81453        -0.003735     -0.004707      0.008424
     -5.47915      2.44222      6.81453         0.000292     -0.008346      0.004923
     -5.47915     17.39140      6.81453         0.000282     -0.008462      0.004859
     -5.47915     12.40834      6.81453        -0.008001     -0.003102      0.006079
     -2.67872      5.03237      1.44802         0.000313      0.008387      0.005719
      5.48828     10.01542      1.45065        -0.001590      0.007790      0.004968
     -2.67872     14.99848      1.44802        -0.000266      0.008688      0.007927
     -2.67872     10.01542      1.44802         0.000855      0.008985      0.004797
     -0.12171      7.52389      3.91850        -0.000011      0.009005     -0.005423
     -0.12171      2.54084      3.91850        -0.000240      0.008585     -0.005745
     -0.12171     17.49001      3.91850        -0.000153      0.008886     -0.005183
     -0.12171     12.50695      3.91850         0.000248      0.008388     -0.005958
 -----------------------------------------------------------------------------------
    total drift:                               -0.001857     -0.000002      0.000078
```

## Frequencies at the wave vectors that the supercell holds, in THz

(0.500, 0.000, 0.000): 0.98 0.98 1.23 1.23 1.39 1.39 1.46 1.46 1.88 1.88 1.98 1.98 2.18 2.18 2.32 2.32 2.54 2.54 2.66 2.66 3.23 3.23 3.35 3.35 4.23 4.23 4.32 4.32 4.43 4.43 4.46 4.46 4.85 4.85 4.95 4.95 5.29 5.29 5.35 5.35 6.07 6.07 6.15 6.15 6.88 6.88 6.96 6.96

(−0.250, 0.500, 0.500): 0.98 1.01 1.04 1.05 1.17 1.18 1.25 1.31 1.92 1.96 2.07 2.15 2.16 2.17 2.31 2.38 2.57 2.60 2.68 2.69 2.78 2.84 3.32 3.51 4.10 4.16 4.18 4.30 4.49 4.54 4.58 4.65 4.79 4.84 4.90 4.96 5.16 5.26 5.52 5.54 5.91 5.95 6.15 6.24 6.76 6.85 7.03 7.12

Further known sources of error: the electrons' incomplete convergence; the phonons' missing dipole–dipole term.
